# Phonons of TiBr2Cl2 in DFT: NaTi3Al3Br4Cl18

Calculated with VASP (r²SCAN+rVV10) and phonopy.

## The displacements

| Run | Atom | Displacement (Å) | Energy above the undisplaced cell (meV) | Restoring force over displacement (eV/Å²) | Electronic steps |
| --- | --- | --- | --- | --- | --- |
| 1 | Cl 1 | −0.0200 0.0000 0.0000 | 0.50 | 2.490 | 12 |
| 2 | Cl 1 | 0.0000 0.0200 0.0000 | 1.13 | 5.646 | 11 |
| 3 | Cl 1 | −0.0004 0.0099 −0.0174 | 1.67 | 8.065 | 12 |
| 4 | Cl 3 | −0.0200 0.0000 0.0000 | 1.12 | 5.592 | 12 |
| 5 | Cl 3 | 0.0000 0.0200 0.0000 | 0.53 | 2.450 | 12 |
| 6 | Cl 3 | −0.0004 0.0099 −0.0174 | 1.63 | 8.301 | 12 |
| 7 | Ti 17 | −0.0200 0.0000 0.0000 | 2.92 | 14.562 | 12 |
| 8 | Ti 17 | 0.0000 0.0200 0.0000 | 2.74 | 13.613 | 12 |
| 9 | Ti 17 | −0.0004 0.0099 −0.0174 | 2.59 | 12.899 | 12 |
| 10 | Br 25 | −0.0200 0.0000 0.0000 | 2.44 | 11.938 | 12 |
| 11 | Br 25 | 0.0000 0.0200 0.0000 | 0.40 | 1.953 | 12 |
| 12 | Br 25 | −0.0004 0.0099 −0.0174 | 0.30 | 1.663 | 12 |
| 13 | Br 29 | −0.0200 0.0000 0.0000 | 0.39 | 2.037 | 12 |
| 14 | Br 29 | 0.0000 0.0200 0.0000 | 2.45 | 11.866 | 12 |
| 15 | Br 29 | −0.0004 0.0099 −0.0174 | 1.00 | 5.025 | 12 |
| 16 | Cl 1 | 0.0200 0.0000 −0.0000 | 0.52 | 2.413 | 12 |
| 17 | Cl 1 | 0.0000 −0.0200 0.0000 | 1.08 | 5.286 | 12 |
| 18 | Cl 1 | 0.0004 −0.0099 0.0174 | 1.68 | 8.545 | 11 |
| 19 | Cl 3 | 0.0200 0.0000 −0.0000 | 1.11 | 5.396 | 12 |
| 20 | Cl 3 | 0.0000 −0.0200 0.0000 | 0.48 | 2.466 | 12 |
| 21 | Cl 3 | 0.0004 −0.0099 0.0174 | 1.64 | 7.894 | 12 |
| 22 | Ti 17 | 0.0200 0.0000 −0.0000 | 2.74 | 13.636 | 12 |
| 23 | Ti 17 | 0.0000 −0.0200 0.0000 | 2.91 | 14.493 | 11 |
| 24 | Ti 17 | 0.0004 −0.0099 0.0174 | 2.59 | 12.908 | 11 |
| 25 | Br 25 | 0.0200 0.0000 −0.0000 | 2.57 | 12.990 | 12 |
| 26 | Br 25 | 0.0000 −0.0200 0.0000 | 0.42 | 1.952 | 12 |
| 27 | Br 25 | 0.0004 −0.0099 0.0174 | 0.40 | 1.681 | 12 |
| 28 | Br 29 | 0.0200 0.0000 −0.0000 | 0.44 | 1.918 | 12 |
| 29 | Br 29 | 0.0000 −0.0200 0.0000 | 2.54 | 12.906 | 12 |
| 30 | Br 29 | 0.0004 −0.0099 0.0174 | 1.07 | 5.136 | 12 |

## The run that the report quotes

```
DAV:   6    -0.484732460451E+03    0.83964E-03   -0.43104E-03  5760   0.564E-01    0.136E-01
DAV:   7    -0.484732476910E+03   -0.16460E-04   -0.17974E-03  5752   0.168E-01    0.634E-02
DAV:   8    -0.484732500109E+03   -0.23198E-04   -0.31139E-04  5696   0.825E-02    0.261E-02
DAV:   9    -0.484732502362E+03   -0.22531E-05   -0.67681E-05  5256   0.539E-02    0.134E-02
DAV:  10    -0.484732502865E+03   -0.50289E-06   -0.15742E-05  3880   0.302E-02    0.846E-03
DAV:  11    -0.484732501416E+03    0.14492E-05   -0.57481E-06  3136   0.176E-02    0.286E-03
DAV:  12    -0.484732500327E+03    0.10890E-05   -0.22999E-06  2496   0.143E-02
   1 F= -.48473250E+03 E0= -.48473250E+03  d E =-.472678E-27
```

```
  FREE ENERGIE OF THE ION-ELECTRON SYSTEM (eV)
  ---------------------------------------------------
  free  energy   TOTEN  =      -484.73250033 eV

  energy  without entropy=     -484.73250033  energy(sigma->0) =     -484.73250033
 POSITION                                       TOTAL-FORCE (eV/Angst)
 -----------------------------------------------------------------------------------
     -8.17015      9.65707     -5.83644        -0.002444      0.001952     -0.003405
     -2.79718      4.28357     -5.83911        -0.000780      0.000479      0.004577
     -0.40050      6.64967     -5.89708        -0.004196     -0.000874     -0.004011
     -5.77347     12.02317     -5.89441         0.001704     -0.000223     -0.004914
     -2.58078      6.64967     -8.18538        -0.002002      0.000886      0.002953
     -7.95375     12.02317     -8.18272         0.003834     -0.000235      0.002202
     -5.16900      4.09735     -3.48945         0.003520      0.000912      0.003295
    -10.54196      9.47085     -3.48679        -0.021670     -0.002137      0.022621
     -5.55706      9.65707     -8.24068         0.002051     -0.000449     -0.002052
     -0.18410     15.03058     -8.24335        -0.014875     -0.001527     -0.016334
     -8.14528     11.83695     -3.54475         0.000649      0.002645     -0.006084
     -2.77232      6.46345     -3.54742         0.000497     -0.000141     -0.001393
    -10.75837      1.08994     -1.14051        -0.010318     -0.009964     -0.000133
     -5.38540      6.46345     -1.14318         0.000292      0.000173      0.001457
     -2.98872      4.09735     -1.20114         0.000165      0.000144     -0.005716
     -8.36169      9.47085     -1.19848        -0.023876     -0.003966     -0.033885
     -0.19065      9.27744     -1.17236         0.292169     -0.005913      0.005616
     -5.54361      3.90394     -1.16970        -0.001539      0.002220      0.000137
     -8.32836     12.21658     -5.86296        -0.000537     -0.003910      0.004213
     -2.95540      6.84307     -5.86563         0.000389     -0.001019     -0.000380
     -5.39885     12.21658     -8.21416        -0.007907     -0.002943      0.001061
    -10.77182      6.84307     -8.21150         0.007107     -0.004168      0.002239
     -7.98707      9.27744     -3.51823        -0.012413      0.003289      0.052442
     -2.61410      3.90394     -3.52090         0.001149      0.004603      0.000925
     -5.28095      6.68600     -6.07706         0.002773      0.000404     -0.002385
    -10.65391     12.05951     -6.07439        -0.000583      0.000903     -0.002851
     -8.44627      6.68600     -8.00007        -0.004800      0.001048      0.002142
     -3.07330     12.05951     -8.00273         0.002562     -0.000571      0.003321
     -5.59476     14.54010     -8.41765        -0.000895      0.000239     -0.002058
     -0.22180      9.16659     -8.42032        -0.002256     -0.001448     -0.002452
     -0.28855      4.06101     -3.30947        -0.003803     -0.000538      0.002265
     -5.66152      9.43452     -3.30680         0.009711     -0.000331     -0.001013
     -7.86916      4.06101     -1.38113         0.002682     -0.000848     -0.002205
     -2.49620      9.43452     -1.38379        -0.202030      0.008591     -0.017304
     -8.18298      6.95392     -3.72172        -0.002184     -0.003016     -0.004765
     -2.81002     12.32743     -3.72439        -0.001867     -0.001813     -0.002624
     -8.13245      3.79309     -5.65947         0.001615      0.000274      0.001790
     -2.75948      9.16659     -5.66214         0.001458     -0.001937      0.001313
    -10.72067      6.95392     -0.96354        -0.014668      0.018657     -0.000677
     -5.34770      1.58042     -0.96621         0.001316      0.000554      0.002068
 -----------------------------------------------------------------------------------
    total drift:                               -0.000818     -0.000002     -0.000050
```

## Frequencies at the wave vectors that the supercell holds, in THz

(0.500, 0.500, 0.500): 0.82 0.82 1.15 1.15 1.22 1.22 1.53 1.53 1.70 1.70 1.87 1.87 2.13 2.13 2.18 2.18 2.43 2.43 2.60 2.60 2.90 2.90 3.26 3.26 3.76 3.76 3.78 3.78 4.10 4.10 4.41 4.41 4.86 4.86 5.01 5.01 5.80 5.80 6.29 6.29 6.42 6.42 6.57 6.57 8.43 8.43 8.68 8.68 8.86 8.86 9.47 9.47 9.83 9.83 10.27 10.27 10.87 10.87 11.37 11.37

Further known sources of error: the phonons' missing dipole–dipole term.
